# More states and competing phases in DFT: Ta5Sb4As5Se8N18

DFT here is VASP in r²SCAN+rVV10.

S31, as DFT relaxed it:
P1; a 3.674, b 12.968, c 20.377, α 76.6, β 86.1, γ 82.0
Ta 0.304 0.601 0.183
Ta 0.867 0.399 0.280
Ta 0.901 0.432 0.147
Ta 0.019 0.190 0.151
Ta 0.469 0.201 0.266
Sb 0.666 0.866 0.203
Sb 0.734 0.913 0.947
Sb 0.093 0.380 0.709
Sb 0.981 0.491 0.873
As 0.547 0.341 0.890
As 0.386 0.286 0.375
As 0.127 0.016 0.098
As 0.634 0.066 0.016
As 0.617 0.272 0.788
Se 0.303 0.473 0.356
Se 0.207 0.025 0.873
Se 0.369 0.558 0.066
Se 0.013 0.066 0.326
Se 0.755 0.753 0.114
Se 0.988 0.329 0.051
Se 0.204 0.734 0.271
Se 0.998 0.557 0.745
N 0.775 0.802 0.793
N 0.562 0.856 0.439
N 0.169 0.593 0.505
N 0.947 0.280 0.224
N 0.230 0.110 0.681
N 0.865 0.868 0.754
N 0.815 0.551 0.218
N 0.800 0.348 0.517
N 0.383 0.426 0.202
N 0.713 0.291 0.562
N 0.950 0.075 0.503
N 0.442 0.794 0.635
N 0.620 0.758 0.599
N 0.963 0.990 0.527
N 0.380 0.059 0.650
N 0.331 0.565 0.550
N 0.608 0.789 0.414
N 0.529 0.146 0.181
Ta has 4 to 7 Se/N at 1.97–2.81 Å; Sb has 1 to 3 Se at 2.54–2.68 Å; As has 0 or 1 Se at 2.35 Å; N–N contacts of 1.10 Å; As–As contacts of 2.44–2.47 Å.

The relaxation of S31 on the coarser k-mesh, printed by the script:
step   energy/eV  volume/Å³  force/(eV/Å)  pressure/GPa  cycles
   1  -715.11175    930.028        0.2646          0.45      14
   2  -715.10774    948.404        0.2471         0.193      14
   3  -715.11797    942.305        0.4613        -0.075      13
   4  -715.15603    931.551        0.2423        -0.036      13
   5  -715.12072    940.486        0.5208         -0.17      18
   6  -715.13846    924.528        0.3533         0.188      13
   7  -715.16504     936.34        0.2096        -0.082      15
   8  -715.17231    932.193        0.1248        -0.034      13
   9    -715.175    930.942        0.0806         0.003      18
  10   -715.1762    931.994        0.0329         0.052      21
  11  -715.16382    943.705        0.1937        -0.222      14
  12  -715.17588    935.677        0.0419        -0.093      12
  13  -715.17636    934.515        0.0362        -0.042      14
  14  -715.31045    934.515        0.0839        -0.096      41
  15  -715.29905    915.932        0.1352         0.179      12
  16  -715.31717    930.261        0.0599        -0.007      14
  17  -715.16609    930.261        0.1422         0.038      13
  18  -715.14897    911.764        0.0917         0.342      11
  19  -715.17139    932.015        0.1514        -0.043      16
  20  -715.16772    928.459        0.1374          0.01      11
  21  -715.17384    932.083         0.096        -0.032      12
  22  -715.17678     930.74        0.0624        -0.005      12
  23  -715.17726     931.33        0.0148        -0.019      14
  24  -715.31112     931.33        0.1064        -0.074      16
  25  -715.29579    912.811        0.1503         0.219      12
  26  -715.31716    930.055        0.1008        -0.006      13
  27  -715.31491    932.047        0.1344        -0.029      20
  28  -715.31853    931.343        0.0501        -0.023      13
  29  -715.31954    930.499        0.0561         0.005      14
  30  -715.31998    931.806        0.0134        -0.006      16
  31  -715.31912    934.683        0.0252         -0.04      14

VASP's OSZICAR for S31, on the final 6×2×2 k-mesh:
       N       E                     dE             d eps       ncg     rms          rms(c)
DAV:   1    -0.715647577686E+03   -0.71565E+03   -0.12935E+01 12500   0.226E+01    0.727E+01
DAV:   2    -0.715367033512E+03    0.28054E+00   -0.19146E+00 13270   0.936E+00    0.515E+01
DAV:   3    -0.715895905573E+03   -0.52887E+00   -0.13642E+00 12440   0.991E+00    0.121E+01
DAV:   4    -0.715297311644E+03    0.59859E+00   -0.13420E+00 12820   0.737E+00    0.108E+00
DAV:   5    -0.715328622206E+03   -0.31311E-01   -0.20325E-01 12480   0.204E+00    0.178E+00
DAV:   6    -0.715323707269E+03    0.49149E-02   -0.35676E-02 13510   0.100E+00    0.856E-01
DAV:   7    -0.715320990156E+03    0.27171E-02   -0.92393E-03 13290   0.551E-01    0.425E-01
DAV:   8    -0.715318928363E+03    0.20618E-02   -0.39344E-03 13270   0.524E-01    0.128E-01
DAV:   9    -0.715319179956E+03   -0.25159E-03   -0.46131E-03 12500   0.206E-01    0.160E-01
DAV:  10    -0.715319177838E+03    0.21185E-05   -0.37611E-04 12055   0.119E-01    0.950E-02
DAV:  11    -0.715319142460E+03    0.35377E-04   -0.64505E-05  7900   0.750E-02    0.434E-02
DAV:  12    -0.715319102632E+03    0.39829E-04   -0.11393E-04  8860   0.780E-02    0.392E-02
DAV:  13    -0.715319103793E+03   -0.11607E-05   -0.53097E-05  7740   0.642E-02
   1 F= -.71531910E+03 E0= -.71531910E+03  d E =-.237319E-12

S33, as DFT relaxed it:
P1; a 3.577, b 12.211, c 21.080, α 78.8, β 89.0, γ 81.6
Ta 0.715 0.004 0.806
Ta 0.030 0.362 0.843
Ta 0.452 0.538 0.747
Ta 0.878 0.668 0.841
Ta 0.300 0.847 0.745
Sb 0.697 0.964 0.156
Sb 0.837 0.788 0.640
Sb 0.528 0.330 0.029
Sb 0.897 0.585 0.188
As 0.197 0.998 0.000
As 0.756 0.868 0.051
As 0.482 0.413 0.200
As 0.427 0.543 0.096
As 0.241 0.933 0.896
Se 0.949 0.559 0.649
Se 0.256 0.834 0.220
Se 0.960 0.485 0.931
Se 0.731 0.006 0.683
Se 0.586 0.233 0.926
Se 0.340 0.727 0.929
Se 0.137 0.162 0.799
Se 0.081 0.207 0.101
N 0.712 0.108 0.330
N 0.277 0.292 0.637
N 0.593 0.460 0.512
N 0.379 0.677 0.791
N 0.856 0.699 0.370
N 0.874 0.102 0.286
N 0.526 0.380 0.795
N 0.280 0.900 0.435
N 0.951 0.531 0.792
N 0.336 0.823 0.472
N 0.691 0.165 0.485
N 0.065 0.332 0.353
N 0.137 0.376 0.391
N 0.707 0.075 0.506
N 0.745 0.631 0.353
N 0.399 0.535 0.491
N 0.154 0.251 0.602
N 0.799 0.836 0.803
Ta has 4 to 7 Se/N at 1.98–2.77 Å; Sb has 2 or 5 Se at 2.58–3.70 Å; As has 0 or 1 Se at 2.44 Å; N–N contacts of 1.10 Å; As–As contacts of 2.43–2.48 Å.

The relaxation of S33 on the coarser k-mesh, printed by the script:
step   energy/eV  volume/Å³  force/(eV/Å)  pressure/GPa  cycles
   1  -715.04609    894.135        0.2115         0.634      31
   2  -715.04118    909.918        0.2077         0.352      14
   3  -715.09292      893.9        0.1025         0.324      13
   4  -715.10682    887.517        0.1289         0.079      14
   5  -715.11256     890.15         0.046        -0.058      12
   6  -715.11354    889.438        0.0464        -0.014      14
   7  -715.11414    887.657        0.0887         0.031      15
   8  -715.11532    888.028        0.1121         0.003      13
   9  -715.11661    888.738         0.168        -0.067      13
  10  -715.11732    888.477        0.0938        -0.055      12
  11  -715.11768    887.737        0.0734         0.002      13
  12  -715.11805    885.863        0.1288        -0.021      13
  13  -715.11817    885.052         0.033         0.142      11
  14  -715.11697     889.46         0.254         0.013      12
  15   -715.1186    887.984         0.068        -0.041      13
  16  -715.11878    887.525        0.0471         0.006      14
  17  -715.11902    887.117         0.066         0.001      12
  18    -715.119    886.971        0.1469        -0.078      12
  19  -715.11943    886.736        0.0289         0.008      14
  20  -715.16236    886.736        0.3067        -0.028      15
  21  -715.14501    870.491        0.2943         0.327      13
  22  -715.18677    888.648        0.1493        -0.035      15
  23  -715.18857     889.76        0.0417         -0.09      20
  24  -715.09539     889.76        0.3187        -0.029      33
  25  -715.08518    873.515        0.3225         0.336      13
  26  -715.11726    886.882         0.057         0.008      14
  27  -715.11927    887.214        0.0362        -0.044      13
  28  -715.16059    887.214        0.3228         -0.03      12
  29  -715.14479    871.098        0.3109         0.337      17
  30  -715.18389    887.204        0.1578        -0.024      13
  31  -715.18815    887.936        0.0562        -0.033      27
  32  -715.18921    889.472        0.0524         0.088      10
  33  -715.16065    901.823        0.2227        -0.129      13
  34  -715.18747    893.393        0.0376        -0.066      12

VASP's OSZICAR for S33, on the final 9×3×2 k-mesh:
       N       E                     dE             d eps       ncg     rms          rms(c)
DAV:   1    -0.715335767468E+03   -0.71534E+03   -0.11675E+01 20772   0.173E+01    0.789E+01
DAV:   2    -0.715220951951E+03    0.11482E+00   -0.11631E+00 22476   0.788E+00    0.507E+01
DAV:   3    -0.715522936721E+03   -0.30198E+00   -0.12637E+00 22872   0.722E+00    0.245E+00
DAV:   4    -0.715218096738E+03    0.30484E+00   -0.26743E+00 21960   0.540E+00    0.100E+00
DAV:   5    -0.715207013458E+03    0.11083E-01   -0.10313E-01 21696   0.211E+00    0.133E+00
DAV:   6    -0.715205136731E+03    0.18767E-02   -0.24764E-02 23064   0.936E-01    0.832E-01
DAV:   7    -0.715205013540E+03    0.12319E-03   -0.85652E-03 23652   0.392E-01    0.372E-01
DAV:   8    -0.715204680564E+03    0.33298E-03   -0.22206E-03 22728   0.312E-01    0.191E-01
DAV:   9    -0.715204663444E+03    0.17120E-04   -0.84520E-04 19284   0.154E-01    0.746E-02
DAV:  10    -0.715204667876E+03   -0.44324E-05   -0.17323E-04 19404   0.649E-02    0.580E-02
DAV:  11    -0.715204648065E+03    0.19812E-04   -0.35928E-05 12372   0.739E-02    0.391E-02
DAV:  12    -0.715204641987E+03    0.60778E-05   -0.78207E-05 13428   0.546E-02
   1 F= -.71520464E+03 E0= -.71518751E+03  d E =-.342679E-01

S34, as DFT relaxed it:
P1; a 3.576, b 12.194, c 21.225, α 101.4, β 90.5, γ 98.4
Ta 0.296 0.999 0.191
Ta 0.974 0.357 0.155
Ta 0.567 0.534 0.250
Ta 0.126 0.663 0.156
Ta 0.720 0.842 0.252
Sb 0.259 0.958 0.844
Sb 0.198 0.784 0.356
Sb 0.448 0.324 0.969
Sb 0.066 0.578 0.811
As 0.783 0.991 0.999
As 0.215 0.861 0.948
As 0.480 0.406 0.798
As 0.549 0.533 0.902
As 0.755 0.927 0.101
Se 0.084 0.555 0.348
Se 0.691 0.830 0.780
Se 0.030 0.479 0.067
Se 0.301 0.003 0.313
Se 0.405 0.228 0.072
Se 0.651 0.721 0.069
Se 0.876 0.157 0.198
Se 0.883 0.200 0.898
N 0.309 0.100 0.656
N 0.793 0.285 0.356
N 0.507 0.460 0.477
N 0.633 0.672 0.205
N 0.147 0.713 0.629
N 0.322 0.073 0.702
N 0.486 0.376 0.202
N 0.716 0.895 0.554
N 0.061 0.527 0.205
N 0.707 0.816 0.519
N 0.394 0.161 0.508
N 0.931 0.327 0.646
N 0.998 0.365 0.604
N 0.275 0.073 0.486
N 0.054 0.638 0.649
N 0.538 0.529 0.519
N 0.918 0.249 0.393
N 0.212 0.832 0.194
Ta has 4 to 7 Se/N at 1.98–2.76 Å; Sb has 2 or 5 Se at 2.58–3.70 Å; As has 0 or 1 Se at 2.44 Å; N–N contacts of 1.10 Å; As–As contacts of 2.43–2.48 Å.

The relaxation of S34 on the coarser k-mesh, printed by the script:
step   energy/eV  volume/Å³  force/(eV/Å)  pressure/GPa  cycles
   1    -715.035    900.367        0.2138         0.608      31
   2  -715.03042    916.725        0.2028         0.347      14
   3   -715.0819    900.464        0.1168         0.333      13
   4  -715.08232    900.464         0.116         0.353      15
   5  -715.07662    916.404        0.1096         0.052      14
   6  -715.09969    900.297        0.0342         0.035      16
   7  -715.10106    896.554        0.0345        -0.008      14
   8  -715.13926    896.554        0.3237        -0.004      15
   9  -715.13269    912.848        0.3329        -0.281      13
  10    -715.168    899.926        0.1296        -0.013      11
  11  -715.17066    897.632        0.0433         0.034      12
  12  -715.17152    900.672         0.038         0.066      15
  13  -715.15701    914.581        0.1457        -0.246      13
  14  -715.17081    904.949        0.0284        -0.104      11
  15  -715.17191    902.963        0.0329        -0.109      10
  16  -715.07868    902.963         0.288        -0.057      42
  17  -715.07199    886.602        0.2958           0.3      12
  18   -715.1003    897.574        0.0548         0.005      14
  19    -715.103    896.724        0.0297        -0.012      13
  20  -715.14359    896.724        0.3169         0.002      14
  21  -715.13465    912.754        0.3225        -0.275      13
  22  -715.17052    898.706        0.1296        -0.024      10
  23   -715.1725    897.125        0.0378         0.005      12

VASP's OSZICAR for S34, on the final 9×3×2 k-mesh:
       N       E                     dE             d eps       ncg     rms          rms(c)
DAV:   1    -0.715481928127E+03   -0.71548E+03   -0.12085E+01 21036   0.175E+01    0.795E+01
DAV:   2    -0.715305958947E+03    0.17597E+00   -0.35894E+00 22152   0.958E+00    0.492E+01
DAV:   3    -0.717498985244E+03   -0.21930E+01   -0.10049E+01 23160   0.191E+01    0.733E+00
DAV:   4    -0.715109457728E+03    0.23895E+01   -0.12943E+01 21864   0.120E+01    0.117E+00
DAV:   5    -0.715201762280E+03   -0.92305E-01   -0.44018E-01 22500   0.339E+00    0.246E+00
DAV:   6    -0.715198074378E+03    0.36879E-02   -0.77571E-02 22656   0.147E+00    0.161E+00
DAV:   7    -0.715192667996E+03    0.54064E-02   -0.15916E-02 22896   0.769E-01    0.493E-01
DAV:   8    -0.715189857695E+03    0.28103E-02   -0.14955E-02 23124   0.790E-01    0.457E-01
DAV:   9    -0.715190223875E+03   -0.36618E-03   -0.69930E-03 21132   0.357E-01    0.135E-01
DAV:  10    -0.715190209402E+03    0.14473E-04   -0.95247E-04 21600   0.159E-01    0.203E-01
DAV:  11    -0.715190173973E+03    0.35429E-04   -0.13661E-04 17604   0.952E-02    0.111E-01
DAV:  12    -0.715190135658E+03    0.38315E-04   -0.40210E-04 22320   0.144E-01    0.741E-02
DAV:  13    -0.715190150658E+03   -0.15000E-04   -0.21891E-04 18504   0.535E-02    0.865E-02
DAV:  14    -0.715190129904E+03    0.20754E-04   -0.11252E-05 10140   0.420E-02    0.330E-02
DAV:  15    -0.715190127151E+03    0.27531E-05   -0.10347E-04 15720   0.704E-02
   1 F= -.71519013E+03 E0= -.71517250E+03  d E =-.352502E-01

S35, as DFT relaxed it:
P1; a 3.563, b 12.178, c 21.483, α 101.4, β 93.9, γ 98.4
Ta 0.414 0.006 0.197
Ta 0.077 0.362 0.160
Ta 0.705 0.540 0.255
Ta 0.230 0.668 0.162
Ta 0.860 0.850 0.257
Sb 0.375 0.793 0.360
Sb 0.477 0.320 0.974
Sb 0.608 0.555 0.909
Sb 0.064 0.558 0.795
As 0.250 0.954 0.861
As 0.831 0.996 0.006
As 0.244 0.864 0.956
As 0.488 0.396 0.804
As 0.841 0.933 0.108
Se 0.257 0.563 0.352
Se 0.670 0.842 0.801
Se 0.101 0.483 0.073
Se 0.465 0.010 0.319
Se 0.477 0.230 0.078
Se 0.724 0.727 0.076
Se 0.997 0.165 0.206
Se 0.886 0.192 0.905
N 0.293 0.066 0.677
N 0.706 0.312 0.361
N 0.568 0.476 0.510
N 0.756 0.678 0.211
N 0.044 0.753 0.650
N 0.251 0.082 0.728
N 0.606 0.381 0.207
N 0.661 0.916 0.555
N 0.183 0.532 0.210
N 0.509 0.829 0.541
N 0.295 0.152 0.511
N 0.902 0.298 0.645
N 0.002 0.368 0.622
N 0.150 0.078 0.475
N 0.895 0.668 0.651
N 0.736 0.556 0.503
N 0.836 0.288 0.403
N 0.331 0.838 0.200
Ta has 4 to 7 Se/N at 1.98–2.76 Å; Sb has 2 or 3 Se/N at 2.60–4.24 Å; As has 0 to 2 Se at 2.43–2.44 Å; N–N contacts of 1.10 Å; As–As contacts of 2.46–2.50 Å.

The relaxation of S35 on the coarser k-mesh, printed by the script:
step   energy/eV  volume/Å³  force/(eV/Å)  pressure/GPa  cycles
   1  -715.05557    899.735        0.2285         0.579      13
   2  -715.05333    915.746        0.2261         0.336      13
   3  -715.10038    897.913        0.1047         0.345      14
   4  -715.11226    891.509        0.0899         0.103      12
   5  -715.11758    898.479          0.04        -0.093      14
   6  -715.11772    899.628        0.0862        -0.056      15
   7  -715.11881    898.637        0.0314         0.046      12
   8  -715.17586    898.637        0.2207         0.014      18
   9  -715.15038    881.061        0.2531         0.303      12
  10  -715.11881    898.637         0.033         0.015      14
  11  -715.08256    880.781        0.3701         0.304      13
  12  -715.11947    897.914        0.0158        -0.019      14
  13  -715.17656    897.914        0.2209        -0.025      11
  14  -715.16076    881.759        0.2312         0.285      11
  15  -715.17995    899.783        0.2103        -0.061      13
  16  -715.18434    899.674        0.0366        -0.012      12

VASP's OSZICAR for S35, on the final 10×3×2 k-mesh:
       N       E                     dE             d eps       ncg     rms          rms(c)
DAV:   1    -0.715223995764E+03   -0.71522E+03   -0.11341E+01 24516   0.181E+01    0.793E+01
DAV:   2    -0.715183105389E+03    0.40890E-01   -0.68839E-01 24960   0.623E+00    0.517E+01
DAV:   3    -0.715217019655E+03   -0.33914E-01   -0.30873E-01 26172   0.324E+00    0.192E+00
DAV:   4    -0.715193760424E+03    0.23259E-01   -0.97747E-02 23808   0.236E+00    0.605E-01
DAV:   5    -0.715192931700E+03    0.82872E-03   -0.22159E-02 25824   0.867E-01    0.523E-01
DAV:   6    -0.715193311392E+03   -0.37969E-03   -0.69732E-03 25584   0.440E-01    0.122E-01
DAV:   7    -0.715193261779E+03    0.49613E-04   -0.93015E-04 25008   0.202E-01    0.443E-02
DAV:   8    -0.715193269452E+03   -0.76730E-05   -0.23414E-04 20796   0.103E-01    0.320E-02
DAV:   9    -0.715193269512E+03   -0.60078E-07   -0.69479E-05 15036   0.461E-02
   1 F= -.71519327E+03 E0= -.71518413E+03  d E =-.182833E-01

S17, as DFT relaxed it:
P1; a 3.569, b 12.233, c 21.683, α 74.6, β 87.7, γ 81.7
Ta 0.716 0.012 0.190
Ta 0.403 0.657 0.152
Ta 0.973 0.470 0.247
Ta 0.555 0.352 0.154
Ta 0.126 0.162 0.250
Sb 0.767 0.114 0.840
Sb 0.577 0.209 0.353
Sb 0.905 0.724 0.965
Sb 0.660 0.481 0.780
As 0.254 0.033 0.001
As 0.700 0.168 0.951
As 0.500 0.471 0.900
As 0.939 0.609 0.851
As 0.198 0.093 0.101
Se 0.465 0.439 0.344
Se 0.155 0.284 0.791
Se 0.478 0.546 0.065
Se 0.695 0.995 0.312
Se 0.852 0.796 0.070
Se 0.100 0.303 0.067
Se 0.293 0.853 0.196
Se 0.346 0.867 0.900
N 0.448 0.844 0.710
N 0.453 0.709 0.360
N 0.904 0.509 0.479
N 0.050 0.337 0.203
N 0.616 0.246 0.634
N 0.443 0.928 0.720
N 0.903 0.634 0.199
N 0.187 0.076 0.557
N 0.478 0.483 0.202
N 0.099 0.155 0.520
N 0.689 0.844 0.510
N 0.140 0.635 0.627
N 0.293 0.611 0.587
N 0.816 0.918 0.482
N 0.652 0.331 0.638
N 0.071 0.431 0.508
N 0.288 0.737 0.398
N 0.632 0.179 0.193
Ta has 4 to 7 Se/N at 1.98–2.78 Å; Sb has 2 or 3 Se at 2.61–3.17 Å; As has 0 or 1 Se at 2.45 Å; N–N contacts of 1.10 Å; As–As contacts of 2.46–2.50 Å.

The relaxation of S17 on the coarser k-mesh, printed by the script:
step   energy/eV  volume/Å³  force/(eV/Å)  pressure/GPa  cycles
   1  -715.14972    899.882        0.2301         0.626      29
   2  -715.15001    915.135        0.2343         0.339      19
   3   -715.1972     902.02        0.1303         0.042      17
   4  -715.20568    900.105        0.0762         0.031      12
   5  -715.20754    901.363        0.0225        -0.054      13
   6  -715.20743    896.463        0.0508         0.006      12
   7  -715.20871    896.649        0.0261        -0.099      11
   8  -715.19259    888.152        0.1685         0.064      17
   9    -715.209    894.337        0.0516         0.008      17
  10   -715.2099    894.761        0.0776         0.013      15
  11  -715.21067    895.752        0.0822         0.004      16
  12  -715.21069    895.752        0.0833         -0.01      25
  13  -715.20219    911.201        0.0784        -0.279      20
  14  -715.21117    897.968        0.0157        -0.033      16
  15  -715.32343    897.968          0.31        -0.053      11
  16  -715.31104    882.896        0.2984         0.257      11
  17  -715.32973    897.522         0.113        -0.024      15
  18   -715.3344    898.975         0.075        -0.018      13
  19  -715.33568      900.3        0.0599        -0.003      12
  20  -715.33567    903.221        0.0205        -0.076      16

VASP's OSZICAR for S17, on the final 9×3×2 k-mesh:
       N       E                     dE             d eps       ncg     rms          rms(c)
DAV:   1    -0.715366805172E+03   -0.71537E+03   -0.11259E+01 21504   0.181E+01    0.798E+01
DAV:   2    -0.715339474787E+03    0.27330E-01   -0.76753E-01 22260   0.615E+00    0.513E+01
DAV:   3    -0.715401568442E+03   -0.62094E-01   -0.38024E-01 23208   0.472E+00    0.132E+00
DAV:   4    -0.715344019723E+03    0.57549E-01   -0.26095E-01 21588   0.327E+00    0.614E-01
DAV:   5    -0.715344164560E+03   -0.14484E-03   -0.30860E-02 22692   0.110E+00    0.614E-01
DAV:   6    -0.715344339452E+03   -0.17489E-03   -0.11671E-02 23004   0.589E-01    0.170E-01
DAV:   7    -0.715344263097E+03    0.76355E-04   -0.26670E-03 21300   0.402E-01    0.659E-02
DAV:   8    -0.715344317122E+03   -0.54025E-04   -0.88093E-04 20148   0.149E-01    0.484E-02
DAV:   9    -0.715344315852E+03    0.12696E-05   -0.11501E-04 13644   0.735E-02
   1 F= -.71534432E+03 E0= -.71533567E+03  d E =-.172987E-01

S18, as DFT relaxed it:
P1; a 3.566, b 12.228, c 21.408, α 76.4, β 88.7, γ 81.8
Ta 0.836 0.999 0.804
Ta 0.150 0.356 0.843
Ta 0.573 0.537 0.748
Ta 0.000 0.660 0.842
Ta 0.422 0.845 0.745
Sb 0.814 0.918 0.155
Sb 0.960 0.792 0.641
Sb 0.664 0.298 0.031
Sb 0.918 0.553 0.216
As 0.312 0.988 0.994
As 0.870 0.856 0.044
As 0.635 0.420 0.144
As 0.071 0.557 0.095
As 0.361 0.923 0.894
Se 0.071 0.563 0.650
Se 0.427 0.751 0.205
Se 0.083 0.471 0.931
Se 0.853 0.008 0.682
Se 0.707 0.221 0.925
Se 0.461 0.715 0.928
Se 0.258 0.157 0.799
Se 0.227 0.159 0.097
N 0.038 0.121 0.317
N 0.413 0.298 0.640
N 0.711 0.477 0.517
N 0.500 0.672 0.792
N 0.027 0.748 0.368
N 0.130 0.062 0.286
N 0.646 0.376 0.795
N 0.529 0.921 0.443
N 0.072 0.527 0.793
N 0.505 0.840 0.477
N 0.865 0.167 0.489
N 0.396 0.355 0.359
N 0.274 0.382 0.402
N 0.015 0.085 0.515
N 0.970 0.666 0.360
N 0.554 0.554 0.486
N 0.299 0.262 0.603
N 0.921 0.831 0.802
Ta has 4 to 7 Se/N at 1.98–2.78 Å; Sb has 2 or 3 Se at 2.61–3.19 Å; As has 0 or 1 Se at 2.45 Å; N–N contacts of 1.10 Å; As–As contacts of 2.46–2.50 Å.

The relaxation of S18 on the coarser k-mesh, printed by the script:
step   energy/eV  volume/Å³  force/(eV/Å)  pressure/GPa  cycles
   1  -715.13253    901.676        0.2317         0.614      29
   2  -715.13381    916.833        0.2293         0.352      19
   3  -715.18226    904.182        0.1482         0.002      17
   4  -715.18861    899.492        0.1121        -0.004      15
   5  -715.19337    901.026        0.0249         0.056      12
   6  -715.19361    901.026        0.0251         -0.02      32
   7  -715.18183    886.091         0.052         0.279      17
   8  -715.19447    902.056        0.0145         -0.03      20
   9  -715.30458    902.056        0.2995        -0.052      12
  10  -715.29299    887.077        0.2931         0.242      11
  11  -715.31213    900.916         0.157        -0.008      13
  12  -715.31851    902.296        0.0514        -0.172      13
  13  -715.31691    894.944        0.0792         0.071      11
  14  -715.32008    897.555        0.0335         0.167      12
  15  -715.18668    897.556        0.1761         0.046      16
  16  -715.18074    912.378        0.1639         -0.19      15
  17   -715.1938    898.882        0.0637         0.003      13
  18  -715.19525    897.509        0.0371         0.011      13
  19  -715.30548    897.509         0.342        -0.011      11
  20  -715.29848    912.231        0.3475        -0.254      13
  21  -715.31866    899.735        0.1153        -0.024      12
  22  -715.32149    899.312        0.0432        -0.196      10
  23  -715.29857    886.987        0.2193         0.206      11
  24  -715.32053    894.536        0.0719         0.101      14
  25  -715.32216    897.019        0.0425         0.016      17
  26  -715.32332    898.146        0.0359        -0.007      22

VASP's OSZICAR for S18, on the final 9×3×2 k-mesh:
       N       E                     dE             d eps       ncg     rms          rms(c)
DAV:   1    -0.715389257193E+03   -0.71539E+03   -0.11350E+01 21432   0.180E+01    0.796E+01
DAV:   2    -0.715329364892E+03    0.59892E-01   -0.99481E-01 22044   0.713E+00    0.509E+01
DAV:   3    -0.715437487666E+03   -0.10812E+00   -0.49862E-01 23244   0.642E+00    0.165E+00
DAV:   4    -0.715327835074E+03    0.10965E+00   -0.39250E-01 20988   0.383E+00    0.648E-01
DAV:   5    -0.715331849698E+03   -0.40146E-02   -0.50830E-02 22884   0.122E+00    0.882E-01
DAV:   6    -0.715332130350E+03   -0.28065E-03   -0.12656E-02 23316   0.637E-01    0.194E-01
DAV:   7    -0.715332071189E+03    0.59161E-04   -0.26331E-03 21252   0.383E-01    0.139E-01
DAV:   8    -0.715332114000E+03   -0.42811E-04   -0.79508E-04 20244   0.151E-01    0.687E-02
DAV:   9    -0.715332114117E+03   -0.11651E-06   -0.11363E-04 14256   0.755E-02
   1 F= -.71533211E+03 E0= -.71532332E+03  d E =-.175928E-01

Ta3N5, as DFT relaxed it:
Cmcm; a 3.868, b 10.249, c 10.278, α 90.0, β 90.0, γ 90.0
Ta 4c 0.500 0.303 0.750
Ta 8f 0.000 0.133 0.940
N 8f 0.500 0.453 0.881
N 8f 0.000 0.308 0.074
N 4c 0.500 0.263 0.250
Ta has 6 N at 1.95–2.26 Å.

The relaxation of Ta3N5 on the coarser k-mesh, printed by the script:
step   energy/eV  volume/Å³  force/(eV/Å)  pressure/GPa  cycles
   1  -415.13778    203.975        0.1818        -0.285      10
   2  -415.14207    203.718        0.0209          0.03      10
   3  -415.14213    203.734        0.0018         0.018      12

VASP's OSZICAR for Ta3N5, on the final 6×5×3 k-mesh:
       N       E                     dE             d eps       ncg     rms          rms(c)
DAV:   1    -0.415179261162E+03   -0.41518E+03   -0.60288E+00  6719   0.170E+01    0.856E+01
DAV:   2    -0.415148685386E+03    0.30576E-01   -0.15963E-01  8672   0.273E+00    0.546E+01
DAV:   3    -0.415150714419E+03   -0.20290E-02   -0.34907E-02  7917   0.120E+00    0.829E-01
DAV:   4    -0.415149983243E+03    0.73118E-03   -0.35478E-03  9192   0.503E-01    0.541E-01
DAV:   5    -0.415149929767E+03    0.53476E-04   -0.48868E-04  6936   0.120E-01    0.189E-01
DAV:   6    -0.415149914475E+03    0.15292E-04   -0.50201E-05  7424   0.459E-02    0.207E-02
DAV:   7    -0.415149910928E+03    0.35468E-05   -0.38548E-06  4016   0.198E-02
   1 F= -.41514991E+03 E0= -.41514991E+03  d E =-.601547E-45

TaSeN, as DFT relaxed it:
R-3m; a 3.473, b 3.473, c 28.502, α 90.0, β 90.0, γ 120.0
Ta 6c 0.333 0.667 0.786
Se 6c 0.667 0.333 0.724
N 6c 0.333 0.667 0.861
Ta has 7 Se/N at 2.08–2.67 Å.

The relaxation of TaSeN on the coarser k-mesh, printed by the script:
step   energy/eV  volume/Å³  force/(eV/Å)  pressure/GPa  cycles
   1  -154.67812     97.303        0.0735         1.181       9
   2  -154.68466     99.255        0.0523         0.177      12
   3    -154.685     99.257        0.0085         0.046      11

VASP's OSZICAR for TaSeN, on the final 8×8×3 k-mesh:
       N       E                     dE             d eps       ncg     rms          rms(c)
DAV:   1    -0.154768968297E+03   -0.15477E+03   -0.27959E+00  6424   0.148E+01    0.518E+01
DAV:   2    -0.154703553637E+03    0.65415E-01   -0.15439E-01  7008   0.334E+00    0.337E+01
DAV:   3    -0.154759743267E+03   -0.56190E-01   -0.96894E-02  6752   0.266E+00    0.209E+00
DAV:   4    -0.154690850104E+03    0.68893E-01   -0.34137E-02  6576   0.180E+00    0.495E-01
DAV:   5    -0.154694331233E+03   -0.34811E-02   -0.81132E-03  5440   0.466E-01    0.175E-01
DAV:   6    -0.154694231989E+03    0.99244E-04   -0.39427E-04  6480   0.144E-01    0.192E-01
DAV:   7    -0.154694235313E+03   -0.33247E-05   -0.51692E-05  6736   0.466E-02    0.454E-02
DAV:   8    -0.154694236476E+03   -0.11623E-05   -0.32355E-06  4592   0.122E-02
   1 F= -.15469424E+03 E0= -.15469424E+03  d E =-.113251E-10
